# A pull to the peak of the stress for F1-1: K3Na7Li8Si6O3F36

Its self-consistent runs, the preliminary ones and those for corrections included. Energies and band edges depend on the cutoff and k-points, and different programs and functionals share no zero. A gap that is reported also takes in k-points off these meshes
| Program | Functional | Cutoff (eV) | Cell | Å³/atom | k-points | Energy (eV) | Band edges on its mesh (eV) | Pressure (GPa) | Largest force (eV/Å) |
| --- | --- | --- | --- | --- | --- | --- | --- | --- | --- |
| Our DFT code | r2scan+rvv10 | 500 | K3Na7Li8Si6O3F36 | 11.719 | 10 | −51448.62188 | 1.7212 8.2673 | −0.002 | 0.0097 |
| Our DFT code | r2scan+rvv10 | 500 | K3Na7Li8Si6O3F36 | 11.719 | 31 | −51448.62173 | 1.7214 8.2673 | −0.001 | 0.0097 |
| Our DFT code | r2scan+rvv10 | 500 | K3Na7Li8Si6O3F36 | 11.770 | 14 | −51448.61197 | 1.6815 8.2052 | −0.120 | 0.0013 |
| Our DFT code | r2scan+rvv10 | 500 | K3Na7Li8Si6O3F36 | 11.889 | 14 | −51448.59705 | 1.5983 8.0804 | −0.515 | 0.0006 |
| Our DFT code | r2scan+rvv10 | 500 | K3Na7Li8Si6O3F36 | 11.889 | 14 | −51448.59889 | 1.6073 8.0721 | −0.506 | 0.0011 |
| Our DFT code | r2scan+rvv10 | 500 | K3Na7Li8Si6O3F36 | 11.770 | 14 | −51448.60101 | 1.6853 8.2019 | −0.104 | 0.0008 |
| Our DFT code | r2scan+rvv10 | 500 | K3Na7Li8Si6O3F36 | 11.770 | 14 | −51448.60761 | 1.6883 8.2051 | −0.091 | 0.0010 |
| Our DFT code | r2scan+rvv10 | 500 | K3Na7Li8Si6O3F36 | 11.770 | 14 | −51448.60718 | 1.6871 8.2028 | −0.106 | 0.0012 |
| Our DFT code | r2scan+rvv10 | 500 | K3Na7Li8Si6O3F36 | 11.777 | 14 | −51448.61239 | 1.6795 8.1970 | −0.136 | 0.0021 |
| Our DFT code | r2scan+rvv10 | 500 | K3Na7Li8Si6O3F36 | 11.943 | 14 | −51448.49904 | 1.6155 7.9845 | −0.388 | 0.0007 |
| Our DFT code | r2scan+rvv10 | 500 | K3Na7Li8Si6O3F36 | 11.960 | 14 | −51448.49946 | 1.6050 7.9660 | −0.437 | 0.0006 |
| Our DFT code | r2scan+rvv10 | 500 | K3Na7Li8Si6O3F36 | 12.190 | 14 | −51448.15412 | 1.4587 7.6890 | −0.625 | 0.0006 |
| Our DFT code | r2scan+rvv10 | 500 | K3Na7Li8Si6O3F36 | 12.264 | 14 | −51448.16235 | 1.4404 7.6196 | −0.823 | 0.0006 |
| Our DFT code | r2scan+rvv10 | 500 | K3Na7Li8Si6O3F36 | 12.269 | 14 | −51448.16301 | 1.4464 7.6160 | −0.834 | 0.0009 |
| Our DFT code | r2scan+rvv10 | 500 | K3Na7Li8Si6O3F36 | 12.565 | 14 | −51447.66370 | 1.3016 7.2902 | −1.127 | 0.0014 |
| Our DFT code | r2scan+rvv10 | 500 | K3Na7Li8Si6O3F36 | 12.547 | 14 | −51447.67452 | 1.3105 7.3120 | −1.134 | 0.0016 |
| Our DFT code | r2scan+rvv10 | 500 | K3Na7Li8Si6O3F36 | 12.523 | 14 | −51447.67549 | 1.3231 7.3340 | −1.082 | 0.0008 |
| Our DFT code | r2scan+rvv10 | 500 | K3Na7Li8Si6O3F36 | 12.757 | 14 | −51447.05858 | 1.1636 7.0861 | −1.190 | 0.0056 |
| Our DFT code | r2scan+rvv10 | 500 | K3Na7Li8Si6O3F36 | 12.801 | 14 | −51447.06929 | 1.1485 7.0451 | −1.215 | 0.0043 |
| Our DFT code | r2scan+rvv10 | 500 | K3Na7Li8Si6O3F36 | 12.807 | 14 | −51447.07241 | 1.1461 7.0396 | −1.199 | 0.0049 |
| Our DFT code | r2scan+rvv10 | 500 | K3Na7Li8Si6O3F36 | 13.074 | 14 | −51446.50693 | 1.0184 6.7949 | −1.016 | 0.0054 |
| Our DFT code | r2scan+rvv10 | 500 | K3Na7Li8Si6O3F36 | 13.128 | 14 | −51446.51415 | 0.9923 6.7566 | −1.114 | 0.0064 |
| Our DFT code | r2scan+rvv10 | 500 | K3Na7Li8Si6O3F36 | 13.122 | 14 | −51446.51284 | 0.9940 6.7613 | −1.095 | 0.0035 |
| Our DFT code | r2scan+rvv10 | 500 | K3Na7Li8Si6O3F36 | 12.667 | 14 | −51447.38062 | 1.2354 7.1810 | −1.220 | 0.0029 |
| Our DFT code | r2scan+rvv10 | 500 | K3Na7Li8Si6O3F36 | 12.653 | 14 | −51447.38012 | 1.2434 7.1923 | −1.182 | 0.0102 |
| Our DFT code | r2scan+rvv10 | 500 | K3Na7Li8Si6O3F36 | 12.967 | 14 | −51446.78808 | 1.0635 6.9007 | −1.082 | 0.0055 |
| Our DFT code | r2scan+rvv10 | 500 | K3Na7Li8Si6O3F36 | 12.979 | 14 | −51446.78989 | 1.0565 6.8915 | −1.102 | 0.0026 |
| Our DFT code | r2scan+rvv10 | 500 | K3Na7Li8Si6O3F36 | 12.588 | 14 | −51447.53160 | 1.2821 7.2623 | −1.144 | 0.0059 |
